# Powder patterns and thermal motion: Ba4SnW3O14, polymorph S3

DFT here is VASP in r²SCAN+rVV10.

The nominal charges in Ba4SnW3O14 are Ba +2, Sn +2, W +6 and O -2.

Conventional cell of polymorph S3 at 300 K, from DFT's static cell and the learned potential's expansion by zero-point and thermal motion together
| Space group | a (Å) | b | c | α (°) | β | γ |
| --- | --- | --- | --- | --- | --- | --- |
| Cm | 8.567 | 11.616 | 14.343 | 90.0 | 106.7 | 90.0 |

Its highest X-ray peaks from 2θ = 3.1° to 70°, simulated for a wavelength of 1.5406 Å and lines 0.12° wide, each given by the reflection that adds the most at its top, and how far the learned potential's own cell would shift that
| h k l | d (Å) | 2θ (°) | Peak's height (highest = 100) | Shift in 2θ (°) |
| --- | --- | --- | --- | --- |
| 0 0 4 | 3.434 | 25.92 | 85 | 0.09 |
| 2 2 −2 | 3.336 | 26.70 | 100 | 0.04 |
| 0 4 0 | 2.904 | 30.76 | 61 | 0.06 |
| 2 2 2 | 2.766 | 32.34 | 74 | 0.08 |
| 2 2 −4 | 2.742 | 32.63 | 55 | 0.06 |
| 0 4 4 | 2.217 | 40.66 | 61 | 0.11 |

Mean square displacements in S3 at 300 K, in the learned potential (Å²)
| O | Sn | Ba | W |
| --- | --- | --- | --- |
| 0.0112 | 0.0061 | 0.0087 | 0.0053 |

Limits and warnings
Texture, absorption, anomalous scattering and diffuse scattering are left out.
With the force constants interpolated between the supercell's own wave vectors, S3 has imaginary modes down to 0.60i THz, which are left out of any sum that meets them. At q = (−1/6, 0, 1/6) in the conventional cell's reciprocal axes, interpolation gives 0.60i THz, and a supercell that holds that wave vector gives 0.41 THz. So that mode is an artefact of the interpolation. False softness tends to overstate the atoms' thermal motion, and makes other values that hang on the lowest modes less sure.
For Ba in S3 44% of the rms force isn't harmonic at 600 K, so that element's motion is rough from there.
No separate long-range electric term is added to the phonons, so the splitting of longitudinal from transverse optical modes is missing at Γ and rough near it.
